# A shear to the peak of the stress for F3-1: Np5Ge4F28

Its self-consistent runs, the preliminary ones and those for corrections included. Energies and band edges depend on the program, functional, cutoff and k-points. A gap that is reported also takes in k-points off these meshes. More runs aren't shown, and the results use them
| Program | Functional | Cutoff (eV) | Cell | Å³/atom | k-points | Energy (eV) | Band edges on its mesh (eV) | Pressure (GPa) | Largest force (eV/Å) |
| --- | --- | --- | --- | --- | --- | --- | --- | --- | --- |
| Our DFT code | r2scan+rvv10 (spin) | 500 | Np5Ge4F28 | 15.772 | 14 | −112755.48391 | 4.9239 6.1603 | −0.021 | 0.1317 |
| Our DFT code | r2scan+rvv10 (spin) | 500 | Np5Ge4F28 | 15.765 | 14 | −112755.49839 | 4.9445 6.1201 | −0.003 | 0.0083 |
| Our DFT code | r2scan+rvv10 (spin) | 500 | Np5Ge4F28 | 15.765 | 42 | −112755.49847 | 4.9498 6.1204 | −0.003 | 0.0083 |
| Our DFT code | r2scan+rvv10 (spin) | 500 | Np5Ge4F28 | 15.765 | 19 | −112755.49281 | 4.9455 6.1163 | −0.072 | 0.0011 |
| Our DFT code | r2scan+rvv10 (spin) | 500 | Np5Ge4F28 | 15.923 | 19 | −112755.46985 | 4.8161 5.9919 | −0.511 | 0.0017 |
| Our DFT code | r2scan+rvv10 (spin) | 500 | Np5Ge4F28 | 15.923 | 19 | −112755.48149 | 4.8396 5.9825 | −0.321 | 0.0018 |
| Our DFT code | r2scan+rvv10 (spin) | 500 | Np5Ge4F28 | 15.923 | 19 | −112755.47305 | 4.7769 5.9845 | −0.397 | 0.0021 |
| Our DFT code | r2scan+rvv10 (spin) | 500 | Np5Ge4F28 | 15.765 | 19 | −112755.48978 | 4.9421 6.1087 | −0.113 | 0.0010 |
| Our DFT code | r2scan+rvv10 (spin) | 500 | Np5Ge4F28 | 15.765 | 19 | −112755.49034 | 4.9353 6.1121 | −0.107 | 0.0012 |
| Our DFT code | r2scan+rvv10 (spin) | 500 | Np5Ge4F28 | 15.739 | 19 | −112755.49316 | 4.9671 6.1395 | 0.004 | 0.0013 |
| Our DFT code | r2scan+rvv10 (spin) | 500 | Np5Ge4F28 | 15.741 | 19 | −112755.49319 | 4.9654 6.1381 | −0.001 | 0.0019 |
| Our DFT code | r2scan+rvv10 (spin) | 500 | Np5Ge4F28 | 15.665 | 19 | −112755.40858 | 5.0223 6.1867 | 0.032 | 0.0021 |
| Our DFT code | r2scan+rvv10 (spin) | 500 | Np5Ge4F28 | 15.711 | 19 | −112755.41056 | 5.0060 6.1756 | −0.002 | 0.0015 |
| Our DFT code | r2scan+rvv10 (spin) | 500 | Np5Ge4F28 | 15.917 | 19 | −112755.48070 | 4.7939 5.9509 | −0.367 | 0.0018 |
| Our DFT code | r2scan+rvv10 (spin) | 500 | Np5Ge4F28 | 16.095 | 19 | −112755.47120 | 4.6395 5.7999 | −0.680 | 0.0011 |
| Our DFT code | r2scan+rvv10 (spin) | 500 | Np5Ge4F28 | 15.942 | 19 | −112755.48892 | 4.7602 5.9286 | −0.414 | 0.0018 |
| Our DFT code | r2scan+rvv10 (spin) | 500 | Np5Ge4F28 | 15.885 | 19 | −112755.49431 | 4.7969 5.9746 | −0.309 | 0.0014 |
| Our DFT code | r2scan+rvv10 (spin) | 500 | Np5Ge4F28 | 15.721 | 19 | −112755.49935 | 4.8715 6.1043 | 0.018 | 0.0010 |
| Our DFT code | r2scan+rvv10 (spin) | 500 | Np5Ge4F28 | 15.712 | 19 | −112755.50095 | 4.8591 6.1075 | 0.037 | 0.0014 |
| Our DFT code | r2scan+rvv10 (spin) | 500 | Np5Ge4F28 | 15.728 | 19 | −112755.50106 | 4.8422 6.0915 | 0.006 | 0.0010 |
| Our DFT code | r2scan+rvv10 (spin) | 500 | Np5Ge4F28 | 15.731 | 19 | −112755.50105 | 4.8398 6.0889 | −0.001 | 0.0016 |
| Our DFT code | r2scan+rvv10 (spin) | 500 | Np5Ge4F28 | 15.716 | 19 | −112755.47626 | 4.9823 6.1531 | 0.004 | 0.0022 |
| Our DFT code | r2scan+rvv10 (spin) | 500 | Np5Ge4F28 | 15.718 | 19 | −112755.47624 | 4.9811 6.1518 | 0.002 | 0.0015 |
| Our DFT code | r2scan+rvv10 (spin) | 500 | Np5Ge4F28 | 15.695 | 19 | −112755.44796 | 4.9978 6.1633 | 0.011 | 0.0021 |
| Our DFT code | r2scan+rvv10 (spin) | 500 | Np5Ge4F28 | 15.704 | 19 | −112755.44798 | 4.9914 6.1561 | −0.005 | 0.0017 |
| Our DFT code | r2scan+rvv10 (spin) | 500 | Np5Ge4F28 | 15.691 | 19 | −112755.40896 | 5.0082 6.1669 | 0.001 | 0.0029 |
| Our DFT code | r2scan+rvv10 (spin) | 500 | Np5Ge4F28 | 15.707 | 19 | −112755.41044 | 5.0085 6.1784 | 0.005 | 0.0018 |
| Our DFT code | r2scan+rvv10 (spin) | 500 | Np5Ge4F28 | 15.826 | 19 | −112755.49019 | 4.8419 6.0241 | −0.231 | 0.0016 |
| Our DFT code | r2scan+rvv10 (spin) | 500 | Np5Ge4F28 | 15.932 | 19 | −112755.49290 | 4.7217 5.9303 | −0.443 | 0.0017 |
| Our DFT code | r2scan+rvv10 (spin) | 500 | Np5Ge4F28 | 15.768 | 19 | −112753.89616 | 5.6614 6.1442 | −0.021 | 0.0023 |
| Our DFT code | r2scan+rvv10 (spin) | 500 | Np5Ge4F28 | 15.768 | 37 | −112755.50119 | 4.8300 6.0631 | −0.086 | 0.0007 |
| Our DFT code | r2scan+rvv10 (spin) | 500 | Np5Ge4F28 | 15.728 | 19 | −112755.50198 | 4.8473 6.0936 | 0.006 | 0.0024 |
| Our DFT code | r2scan+rvv10 (spin) | 500 | Np5Ge4F28 | 15.729 | 19 | −112755.50202 | 4.8466 6.0920 | 0.003 | 0.0020 |
| Our DFT code | r2scan+rvv10 (spin) | 500 | Np5Ge4F28 | 15.730 | 19 | −112755.50205 | 4.8456 6.0910 | 0.001 | 0.0015 |
| Our DFT code | r2scan+rvv10 (spin) | 500 | Np5Ge4F28 | 15.711 | 19 | −112755.46357 | 4.9864 6.1542 | −0.002 | 0.0017 |
| Our DFT code | r2scan+rvv10 (spin) | 500 | Np5Ge4F28 | 15.698 | 19 | −112755.42968 | 4.9988 6.1604 | −0.003 | 0.0021 |
| Our DFT code | r2scan+rvv10 (spin) | 500 | Np5Ge4F28 | 15.701 | 19 | −112755.42972 | 4.9974 6.1587 | −0.005 | 0.0018 |
